# Charges and bonding: SiMo3H22, polymorph S6

Calculated with VASP (r²SCAN+rVV10 and r²SCAN).

The nominal charges in SiMo3H22 are Si +4, Mo +6 and H -1.

Charges and bonding of SiMo3H22 in polymorph S6
Structure: S6 (P1), 52 atoms
Method: Bader basins of the density in r²SCAN with rVV10, by critic2

Bader charges (e) and basin volumes (Å³), as each element's mean (± is the change with lighter settings, and at least 0.01)
Si: +1.00 ± 0.02, nominal charge +4, volume 13.6
Mo: +0.53 ± 0.01, nominal charge +6, volume 14.1, sites from +0.40 to +0.73
H: -0.12 ± 0.01, nominal charge -1, volume 10.2, sites from -0.61 to +0.03
Nominal charges are assumed with the formula, for every polymorph alike, and need not be this structure's oxidation states

Hirshfeld charges (e), as each element's mean
Si +0.01, Mo +0.15, H -0.02

Least density on the line between neighbours (e/Å³), as a mean, with their mean distance and the ELF there
H–H: 1.85 at 0.74 Å, ELF 1.00
Si–H: 0.72 at 1.56 Å, ELF 0.92
Si–Mo: 0.49 at 2.47 Å, ELF 0.53
Mo–H: 0.40 at 2.02 Å, ELF 0.24
Mo–Mo: 0.35 at 2.83 Å, ELF 0.33
Only the outer shell of Si counts in this ELF, which raises it beside that element even where a bond is ionic. A high value there doesn't show covalent bonding.

Range of the smooth density's electrostatic energy at the nuclei, among each element's sites (eV; not core levels: no exchange, correlation or one-centre terms)
Si 0.00, Mo 0.50, H 1.85

Wall time and hardware
Rough PBE steps, only to start the orbitals (for the charges), in VASP at 600 eV, 52 atoms of S6 (P1), 39 k-points, 116 bands: 468 s on 16 CPU cores (Intel(R) Xeon(R) Processor)
r²SCAN+rVV10, self-consistent (for the charges), in VASP at 600 eV, 52 atoms of S6 (P1), 39 k-points, 116 bands: 1410 s on 16 CPU cores (Intel(R) Xeon(R) Processor)
r²SCAN+rVV10, ELF of converged orbitals (for the charges), in VASP at 600 eV, 52 atoms of S6 (P1), 39 k-points, 116 bands: 15 s on 16 CPU cores (Intel(R) Xeon(R) Processor)
Rough PBE steps, only to start the orbitals (for the charges' error bars), in VASP at 500 eV, 52 atoms of S6 (P1), 21 k-points, 115 bands: 191 s on 16 CPU cores (AMD EPYC)
r²SCAN, self-consistent (for the charges' error bars), in VASP at 500 eV, 52 atoms of S6 (P1), 21 k-points, 115 bands: 381 s on 16 CPU cores (AMD EPYC)
Bader basins in critic2, 52 atoms of S6 (P1), grid 48×80×540: 6.2 s with 16 CPU threads (Intel(R) Xeon(R) Processor)
Hirshfeld charges in critic2, 52 atoms of S6 (P1), grid 48×80×540: 15.1 s with 16 CPU threads (Intel(R) Xeon(R) Processor)
